# A search under pressure: NaCr3Cl8O

DFT here is VASP in r²SCAN+rVV10.

P1 at 15 GPa, as DFT relaxed it:
P1; a 5.576, b 5.626, c 15.094, α 80.4, β 83.6, γ 62.0
Na 0.579 0.592 0.188
Na 0.516 0.271 0.953
Cr 0.134 0.980 0.906
Cr 0.825 0.669 0.908
Cr 0.213 0.096 0.570
Cr 0.962 0.884 0.233
Cr 0.548 0.433 0.570
Cr 0.270 0.194 0.233
Cl 0.897 0.462 0.484
Cl 0.627 0.171 0.134
Cl 0.825 0.354 0.820
Cl 0.558 0.132 0.484
Cl 0.499 0.020 0.821
Cl 0.535 0.736 0.656
Cl 0.268 0.513 0.320
Cl 0.467 0.693 0.007
Cl 0.227 0.794 0.484
Cl 0.024 0.582 0.139
Cl 0.186 0.662 0.819
Cl 0.203 0.397 0.657
Cl 0.908 0.200 0.321
Cl 0.072 0.279 0.002
Cl 0.864 0.068 0.657
Cl 0.600 0.842 0.320
O 0.217 0.972 0.171
O 0.880 0.892 0.969
Na has 7 Cl/O at 2.14–2.80 Å; Cr has 6 Cl/O at 1.83–2.39 Å.

VASP's OSZICAR for P1 at 15 GPa, and the stress from its OUTCAR, to which the script adds a correction for the finite basis (the Pulay stress):
       N       E                     dE             d eps       ncg     rms          rms(c)
DAV:   1     0.498405486822E+04    0.49841E+04   -0.10191E+05 16552   0.204E+03
DAV:   2     0.820309419016E+03   -0.41637E+04   -0.39683E+04 21816   0.106E+03
DAV:   3    -0.122422053693E+03   -0.94273E+03   -0.87684E+03 28624   0.607E+02
DAV:   4    -0.311118779899E+03   -0.18870E+03   -0.17759E+03 29312   0.344E+02
DAV:   5    -0.337228028205E+03   -0.26109E+02   -0.24907E+02 29072   0.137E+02
DAV:   6    -0.341654182862E+03   -0.44262E+01   -0.42224E+01 29368   0.337E+01    0.463E+01
DAV:   7    -0.248271386619E+03    0.93383E+02   -0.89103E+01 27392   0.109E+02    0.247E+01
DAV:   8    -0.247917241385E+03    0.35415E+00   -0.35787E+01 28096   0.512E+01    0.206E+01
DAV:   9    -0.248636085910E+03   -0.71884E+00   -0.41267E+00 27272   0.194E+01    0.169E+01
DAV:  10    -0.248655238580E+03   -0.19153E-01   -0.34296E+00 28112   0.135E+01    0.378E+00
DAV:  11    -0.248901081811E+03   -0.24584E+00   -0.58322E-01 27552   0.703E+00    0.251E+00
DAV:  12    -0.248919452777E+03   -0.18371E-01   -0.99696E-02 29160   0.507E+00    0.120E+00
DAV:  13    -0.248917548987E+03    0.19038E-02   -0.32408E-02 29328   0.189E+00    0.628E-01
DAV:  14    -0.248913203176E+03    0.43458E-02   -0.19355E-02 27744   0.918E-01    0.220E-01
DAV:  15    -0.248913248120E+03   -0.44943E-04   -0.30802E-03 29040   0.386E-01    0.122E-01
DAV:  16    -0.248913128468E+03    0.11965E-03   -0.41187E-04 28520   0.173E-01    0.922E-02
DAV:  17    -0.248913059707E+03    0.68761E-04   -0.20427E-04 24256   0.165E-01    0.438E-02
DAV:  18    -0.248913044226E+03    0.15481E-04   -0.25970E-04 24104   0.134E-01    0.239E-02
DAV:  19    -0.248913030950E+03    0.13277E-04   -0.21323E-05 15024   0.628E-02    0.194E-02
DAV:  20    -0.248913015302E+03    0.15648E-04   -0.15669E-05 13216   0.607E-02    0.108E-02
DAV:  21    -0.248913010425E+03    0.48763E-05   -0.59833E-05 17688   0.563E-02
   1 F= -.24891301E+03 E0= -.24891301E+03  d E =-.937485E-59  mag=    18.0000
  in kB     141.92525   141.99771   141.85475    -0.13843    -0.03940     0.03768
  external pressure =      141.93 kB  Pullay stress =        0.00 kB

P2 at 15 GPa, as DFT relaxed it:
P1; a 5.577, b 5.626, c 14.910, α 89.1, β 86.0, γ 62.0
Na 0.398 0.315 0.187
Na 0.536 0.717 0.954
Cr 0.935 0.023 0.907
Cr 0.242 0.334 0.909
Cr 0.967 0.018 0.571
Cr 0.998 0.009 0.235
Cr 0.633 0.682 0.571
Cr 0.690 0.699 0.234
Cl 0.313 0.682 0.485
Cl 0.366 0.757 0.135
Cl 0.272 0.677 0.822
Cl 0.653 0.009 0.484
Cl 0.597 0.011 0.822
Cl 0.616 0.350 0.657
Cl 0.660 0.353 0.321
Cl 0.568 0.277 0.008
Cl 0.983 0.349 0.486
Cl 0.967 0.342 0.140
Cl 0.911 0.370 0.820
Cl 0.949 0.690 0.658
Cl 0.027 0.658 0.321
Cl 0.964 0.691 0.003
Cl 0.287 0.018 0.658
Cl 0.333 0.025 0.320
O 0.766 0.942 0.172
O 0.166 0.090 0.971
Na has 7 Cl/O at 2.14–2.81 Å; Cr has 6 Cl/O at 1.83–2.39 Å.

VASP's OSZICAR for P2 at 15 GPa, and the stress from its OUTCAR, to which the script adds a correction for the finite basis (the Pulay stress):
       N       E                     dE             d eps       ncg     rms          rms(c)
DAV:   1     0.497349997347E+04    0.49735E+04   -0.10186E+05 16600   0.204E+03
DAV:   2     0.819072404454E+03   -0.41544E+04   -0.39608E+04 21792   0.106E+03
DAV:   3    -0.122920874894E+03   -0.94199E+03   -0.87551E+03 28664   0.603E+02
DAV:   4    -0.311307051746E+03   -0.18839E+03   -0.17756E+03 29320   0.343E+02
DAV:   5    -0.337309010332E+03   -0.26002E+02   -0.24813E+02 29152   0.137E+02
DAV:   6    -0.341693232681E+03   -0.43842E+01   -0.41859E+01 29328   0.333E+01    0.463E+01
DAV:   7    -0.248279471973E+03    0.93414E+02   -0.89010E+01 27344   0.108E+02    0.247E+01
DAV:   8    -0.247921271952E+03    0.35820E+00   -0.36093E+01 28040   0.514E+01    0.206E+01
DAV:   9    -0.248636827660E+03   -0.71556E+00   -0.41260E+00 27248   0.195E+01    0.169E+01
DAV:  10    -0.248648551130E+03   -0.11723E-01   -0.34733E+00 28088   0.136E+01    0.379E+00
DAV:  11    -0.248898981740E+03   -0.25043E+00   -0.58914E-01 27464   0.713E+00    0.252E+00
DAV:  12    -0.248917519918E+03   -0.18538E-01   -0.10229E-01 29032   0.517E+00    0.120E+00
DAV:  13    -0.248915758144E+03    0.17618E-02   -0.32678E-02 29320   0.189E+00    0.629E-01
DAV:  14    -0.248911382329E+03    0.43758E-02   -0.19544E-02 27816   0.894E-01    0.218E-01
DAV:  15    -0.248911438682E+03   -0.56353E-04   -0.31536E-03 28944   0.395E-01    0.122E-01
DAV:  16    -0.248911325215E+03    0.11347E-03   -0.42549E-04 28464   0.172E-01    0.935E-02
DAV:  17    -0.248911262900E+03    0.62315E-04   -0.20408E-04 24400   0.165E-01    0.450E-02
DAV:  18    -0.248911248974E+03    0.13926E-04   -0.24956E-04 24200   0.129E-01    0.242E-02
DAV:  19    -0.248911234065E+03    0.14909E-04   -0.15265E-05 14344   0.634E-02    0.190E-02
DAV:  20    -0.248911214185E+03    0.19880E-04   -0.16760E-05 13056   0.692E-02    0.104E-02
DAV:  21    -0.248911213694E+03    0.49107E-06   -0.77836E-05 18992   0.572E-02
   1 F= -.24891121E+03 E0= -.24891121E+03  d E =-.746811E-57  mag=    18.0000
  in kB     141.38444   141.66449   141.51747    -0.04618     0.02556     0.09613
  external pressure =      141.52 kB  Pullay stress =        0.00 kB

P3 at 15 GPa, as DFT relaxed it:
P1; a 5.567, b 5.625, c 15.179, α 84.4, β 79.5, γ 62.0
Na 0.469 0.697 0.188
Na 0.494 0.293 0.953
Cr 0.128 0.985 0.907
Cr 0.819 0.675 0.909
Cr 0.327 0.984 0.572
Cr 0.836 0.005 0.234
Cr 0.662 0.321 0.572
Cr 0.145 0.315 0.233
Cl 0.042 0.315 0.485
Cl 0.538 0.256 0.134
Cl 0.851 0.329 0.821
Cl 0.701 0.994 0.485
Cl 0.524 0.996 0.822
Cl 0.620 0.654 0.657
Cl 0.110 0.663 0.321
Cl 0.425 0.734 0.007
Cl 0.371 0.652 0.487
Cl 0.932 0.671 0.139
Cl 0.212 0.637 0.820
Cl 0.285 0.316 0.658
Cl 0.750 0.354 0.320
Cl 0.033 0.319 0.002
Cl 0.947 0.987 0.659
Cl 0.441 0.993 0.319
O 0.113 0.070 0.171
O 0.852 0.920 0.970
Na has 7 Cl/O at 2.14–2.80 Å; Cr has 6 Cl/O at 1.83–2.39 Å.

VASP's OSZICAR for P3 at 15 GPa, and the stress from its OUTCAR, to which the script adds a correction for the finite basis (the Pulay stress):
       N       E                     dE             d eps       ncg     rms          rms(c)
DAV:   1     0.496219780015E+04    0.49622E+04   -0.10187E+05 16528   0.204E+03
DAV:   2     0.817977928567E+03   -0.41442E+04   -0.39515E+04 21824   0.106E+03
DAV:   3    -0.124244043533E+03   -0.94222E+03   -0.87653E+03 28656   0.604E+02
DAV:   4    -0.311563868505E+03   -0.18732E+03   -0.17667E+03 29384   0.344E+02
DAV:   5    -0.337338892961E+03   -0.25775E+02   -0.24579E+02 29224   0.137E+02
DAV:   6    -0.341669070698E+03   -0.43302E+01   -0.41322E+01 29240   0.334E+01    0.463E+01
DAV:   7    -0.248276833915E+03    0.93392E+02   -0.89545E+01 27368   0.109E+02    0.247E+01
DAV:   8    -0.247920706340E+03    0.35613E+00   -0.35781E+01 28080   0.510E+01    0.206E+01
DAV:   9    -0.248641831306E+03   -0.72112E+00   -0.40860E+00 27280   0.192E+01    0.169E+01
DAV:  10    -0.248658481500E+03   -0.16650E-01   -0.34335E+00 28000   0.135E+01    0.378E+00
DAV:  11    -0.248904782464E+03   -0.24630E+00   -0.58320E-01 27552   0.701E+00    0.252E+00
DAV:  12    -0.248923253060E+03   -0.18471E-01   -0.97915E-02 29112   0.505E+00    0.121E+00
DAV:  13    -0.248921327376E+03    0.19257E-02   -0.32782E-02 29368   0.193E+00    0.631E-01
DAV:  14    -0.248916886422E+03    0.44410E-02   -0.19642E-02 27888   0.924E-01    0.222E-01
DAV:  15    -0.248916924050E+03   -0.37628E-04   -0.31629E-03 29032   0.393E-01    0.122E-01
DAV:  16    -0.248916804911E+03    0.11914E-03   -0.43391E-04 28544   0.181E-01    0.931E-02
DAV:  17    -0.248916726817E+03    0.78095E-04   -0.22200E-04 24504   0.169E-01    0.440E-02
DAV:  18    -0.248916711377E+03    0.15440E-04   -0.27369E-04 24256   0.134E-01    0.245E-02
DAV:  19    -0.248916695330E+03    0.16047E-04   -0.17302E-05 14488   0.643E-02    0.199E-02
DAV:  20    -0.248916673676E+03    0.21654E-04   -0.16292E-05 12928   0.713E-02    0.106E-02
DAV:  21    -0.248916671302E+03    0.23736E-05   -0.82081E-05 18696   0.601E-02    0.103E-02
DAV:  22    -0.248916672302E+03   -0.99959E-06   -0.18033E-05 13008   0.493E-02
   1 F= -.24891667E+03 E0= -.24891667E+03  d E =-.159544E-13  mag=    18.0000
  in kB     141.99407   142.08397   141.96105    -0.10599    -0.06624     0.01846
  external pressure =      142.01 kB  Pullay stress =        0.00 kB

S1 at 15 GPa, as DFT relaxed it:
P-1; a 5.357, b 5.613, c 14.400, α 79.2, β 84.4, γ 83.9
Na 2i 0.396 0.978 0.168
Cr 2i 0.035 0.926 0.609
Cr 2i 0.926 0.634 0.274
Cr 2i 0.959 0.720 0.064
Cl 2i 0.265 0.906 0.961
Cl 2i 0.212 0.728 0.367
Cl 2i 0.711 0.418 0.408
Cl 2i 0.189 0.289 0.270
Cl 2i 0.694 0.990 0.293
Cl 2i 0.753 0.847 0.515
Cl 2i 0.653 0.541 0.171
Cl 2i 0.228 0.378 0.060
O 2i 0.910 0.214 0.833
Na has 6 Cl/O at 2.06–2.68 Å; Cr has 6 Cl/O at 1.80–2.35 Å.

VASP's OSZICAR for S1 at 15 GPa, and the stress from its OUTCAR, to which the script adds a correction for the finite basis (the Pulay stress):
       N       E                     dE             d eps       ncg     rms          rms(c)
DAV:   1     0.492228088391E+04    0.49223E+04   -0.10175E+05 14048   0.201E+03
DAV:   2     0.817233486775E+03   -0.41050E+04   -0.39124E+04 18464   0.106E+03
DAV:   3    -0.125271045138E+03   -0.94250E+03   -0.87661E+03 24280   0.610E+02
DAV:   4    -0.312890487628E+03   -0.18762E+03   -0.17794E+03 24848   0.347E+02
DAV:   5    -0.337949669571E+03   -0.25059E+02   -0.23934E+02 24592   0.137E+02
DAV:   6    -0.342193621431E+03   -0.42440E+01   -0.40449E+01 24880   0.333E+01    0.463E+01
DAV:   7    -0.248998157012E+03    0.93195E+02   -0.90035E+01 23320   0.108E+02    0.250E+01
DAV:   8    -0.248336699393E+03    0.66146E+00   -0.36423E+01 23808   0.518E+01    0.209E+01
DAV:   9    -0.249090971946E+03   -0.75427E+00   -0.44355E+00 23040   0.189E+01    0.171E+01
DAV:  10    -0.249145303114E+03   -0.54331E-01   -0.30481E+00 23712   0.132E+01    0.362E+00
DAV:  11    -0.249349106202E+03   -0.20380E+00   -0.52415E-01 23744   0.716E+00    0.238E+00
DAV:  12    -0.249370219987E+03   -0.21114E-01   -0.93580E-02 24648   0.466E+00    0.114E+00
DAV:  13    -0.249369080192E+03    0.11398E-02   -0.24321E-02 24768   0.156E+00    0.600E-01
DAV:  14    -0.249365737317E+03    0.33429E-02   -0.18399E-02 23400   0.759E-01    0.201E-01
DAV:  15    -0.249365878494E+03   -0.14118E-03   -0.27998E-03 24336   0.422E-01    0.121E-01
DAV:  16    -0.249365843196E+03    0.35298E-04   -0.50198E-04 23672   0.184E-01    0.937E-02
DAV:  17    -0.249365875577E+03   -0.32381E-04   -0.18131E-04 20744   0.117E-01    0.455E-02
DAV:  18    -0.249365876047E+03   -0.46994E-06   -0.74739E-05 17992   0.881E-02
   1 F= -.24936588E+03 E0= -.24936588E+03  d E =-.121469E-21  mag=    18.0000
  in kB     142.76278   142.57133   142.71671     0.15378     0.05272     0.24374
  external pressure =      142.68 kB  Pullay stress =        0.00 kB

Cr2O3 at 15 GPa, as DFT relaxed it:
R-3c; a 4.909, b 4.909, c 13.184, α 90.0, β 90.0, γ 120.0
Cr 12c 0.667 0.333 0.184
O 18e 0.636 0.969 0.417
Cr has 6 O at 1.93–1.99 Å.

VASP's OSZICAR for Cr2O3 at 15 GPa, and the stress from its OUTCAR, to which the script adds a correction for the finite basis (the Pulay stress):
       N       E                     dE             d eps       ncg     rms          rms(c)
DAV:   1     0.270717548503E+04    0.27072E+04   -0.46702E+04 32336   0.273E+03
DAV:   2     0.351570751352E+03   -0.23556E+04   -0.22787E+04 33922   0.130E+03
DAV:   3    -0.929751041981E+02   -0.44455E+03   -0.41169E+03 48172   0.708E+02
DAV:   4    -0.170831766206E+03   -0.77857E+02   -0.70862E+02 50616   0.299E+02
DAV:   5    -0.181419709778E+03   -0.10588E+02   -0.10040E+02 50240   0.109E+02
DAV:   6    -0.183037502577E+03   -0.16178E+01   -0.15218E+01 50776   0.346E+01    0.406E+01
DAV:   7    -0.126221772075E+03    0.56816E+02   -0.51135E+01 44576   0.134E+02    0.223E+01
DAV:   8    -0.124316676779E+03    0.19051E+01   -0.36660E+01 48336   0.862E+01    0.173E+01
DAV:   9    -0.124712341101E+03   -0.39566E+00   -0.26741E+00 48111   0.324E+01    0.148E+01
DAV:  10    -0.124596679146E+03    0.11566E+00   -0.26777E+00 50843   0.231E+01    0.742E+00
DAV:  11    -0.124953643627E+03   -0.35696E+00   -0.40300E-01 46896   0.121E+01    0.176E+00
DAV:  12    -0.124976691496E+03   -0.23048E-01   -0.15072E-01 51696   0.681E+00    0.710E-01
DAV:  13    -0.124978292698E+03   -0.16012E-02   -0.10460E-02 49771   0.159E+00    0.420E-01
DAV:  14    -0.124979590613E+03   -0.12979E-02   -0.26037E-03 51728   0.798E-01    0.126E-01
DAV:  15    -0.124979726426E+03   -0.13581E-03   -0.27082E-04 49104   0.307E-01    0.656E-02
DAV:  16    -0.124979723236E+03    0.31901E-05   -0.13285E-04 50136   0.207E-01    0.365E-02
DAV:  17    -0.124979744144E+03   -0.20908E-04   -0.85277E-06 27680   0.500E-02    0.262E-02
DAV:  18    -0.124979757740E+03   -0.13596E-04   -0.16877E-05 33320   0.482E-02    0.892E-03
DAV:  19    -0.124979758878E+03   -0.11383E-05   -0.35945E-06 23952   0.386E-02
   1 F= -.12497976E+03 E0= -.12497976E+03  d E =-.154701E-26  mag=    12.0002
  in kB     131.49713   131.49713   131.84473     0.00000    -0.00000     0.00000
  external pressure =      131.61 kB  Pullay stress =        0.00 kB

CrCl3 at 15 GPa, as DFT relaxed it:
R-3; a 5.565, b 5.565, c 15.192, α 90.0, β 90.0, γ 120.0
Cr 6c 0.333 0.667 0.333
Cl 18f 0.334 0.002 0.247
Cr has 6 Cl at 2.27 Å.

VASP's OSZICAR for CrCl3 at 15 GPa, and the stress from its OUTCAR, to which the script adds a correction for the finite basis (the Pulay stress):
       N       E                     dE             d eps       ncg     rms          rms(c)
DAV:   1     0.715924507675E+03    0.71592E+03   -0.40840E+04 25360   0.185E+03
DAV:   2    -0.346906307507E+02   -0.75062E+03   -0.71220E+03 26128   0.771E+02
DAV:   3    -0.105343959368E+03   -0.70653E+02   -0.69336E+02 27200   0.220E+02
DAV:   4    -0.107473682655E+03   -0.21297E+01   -0.21104E+01 26328   0.398E+01
DAV:   5    -0.107552477007E+03   -0.78794E-01   -0.78338E-01 25488   0.964E+00
DAV:   6    -0.107558259422E+03   -0.57824E-02   -0.57648E-02 26224   0.201E+00    0.256E+01
DAV:   7    -0.783479338375E+02    0.29210E+02   -0.26077E+01 25024   0.104E+02    0.138E+01
DAV:   8    -0.784963037862E+02   -0.14837E+00   -0.54690E+00 27816   0.436E+01    0.117E+01
DAV:   9    -0.786312763441E+02   -0.13497E+00   -0.35769E-01 26056   0.140E+01    0.840E+00
DAV:  10    -0.786378920421E+02   -0.66157E-02   -0.71558E-01 25872   0.104E+01    0.215E+00
DAV:  11    -0.787045967160E+02   -0.66705E-01   -0.10281E-01 25328   0.557E+00    0.141E+00
DAV:  12    -0.787043016098E+02    0.29511E-03   -0.12946E-02 26336   0.311E+00    0.726E-01
DAV:  13    -0.787035430384E+02    0.75857E-03   -0.38848E-03 26936   0.875E-01    0.248E-01
DAV:  14    -0.787029873461E+02    0.55569E-03   -0.15000E-03 24624   0.303E-01    0.133E-01
DAV:  15    -0.787030160676E+02   -0.28721E-04   -0.28726E-04 24024   0.249E-01    0.473E-02
DAV:  16    -0.787030309447E+02   -0.14877E-04   -0.21288E-05 17624   0.153E-01    0.265E-02
DAV:  17    -0.787030416340E+02   -0.10689E-04   -0.27974E-05 16344   0.696E-02    0.203E-02
DAV:  18    -0.787030427879E+02   -0.11539E-05   -0.17191E-06 10912   0.390E-02
   1 F= -.78703043E+02 E0= -.78703043E+02  d E =-.266832E-16  mag=     6.0001
  in kB     142.28965   142.28965   142.08501     0.00015     0.00000    -0.00000
  external pressure =      142.22 kB  Pullay stress =        0.00 kB

NaCl at 15 GPa, as DFT relaxed it:
Fm-3m; a 5.080, b 5.080, c 5.080, α 90.0, β 90.0, γ 90.0
Na 4a 0.000 0.000 0.000
Cl 4b 0.500 0.000 0.000
Na has 6 Cl at 2.54 Å.

VASP's OSZICAR for NaCl at 15 GPa, and the stress from its OUTCAR, to which the script adds a correction for the finite basis (the Pulay stress):
       N       E                     dE             d eps       ncg     rms          rms(c)
DAV:   1    -0.129531705243E+02   -0.12953E+02   -0.31706E-01  2320   0.270E+00    0.805E-01
DAV:   2    -0.129522028969E+02    0.96763E-03   -0.75318E-03  2208   0.617E-01    0.521E-01
DAV:   3    -0.129518554381E+02    0.34746E-03   -0.17675E-03  2512   0.392E-01    0.462E-02
DAV:   4    -0.129517458366E+02    0.10960E-03   -0.17262E-04  2320   0.118E-01    0.267E-02
DAV:   5    -0.129516990722E+02    0.46764E-04   -0.58452E-06  2224   0.135E-02    0.549E-03
DAV:   6    -0.129516947446E+02    0.43276E-05   -0.25321E-07  2464   0.235E-03    0.161E-03
DAV:   7    -0.129516920037E+02    0.27409E-05   -0.23970E-08  1536   0.830E-04    0.130E-03
DAV:   8    -0.129516935281E+02   -0.15244E-05   -0.37983E-09  1040   0.293E-04    0.749E-05
DAV:   9    -0.129516935293E+02   -0.11682E-08   -0.18709E-10  1120   0.730E-05
   1 F= -.12951694E+02 E0= -.12951694E+02  d E =-.503533E-20
  in kB     150.58508   150.58508   150.58508    -0.00000    -0.00000     0.00000
  external pressure =      150.59 kB  Pullay stress =        0.00 kB
